# A search for the first reaction for S12: Sr4Cu8Si5Se3O24

Its self-consistent runs, the preliminary ones and those for corrections included. Energies and band edges depend on the cutoff and k-points, and different programs and functionals share no zero
| Program | Functional | Cutoff (eV) | Cell | Å³/atom | k-points | Energy (eV) | Pressure (GPa) | Largest force (eV/Å) |
| --- | --- | --- | --- | --- | --- | --- | --- | --- |
| VASP | r2scan+rvv10 (spin) | 500 | Cu2O2 | 10.677 | 42 | −35.73753 |  | 0.0055 |
| VASP | r2scan+rvv10 (spin) | 600 | Cu2O2 | 10.638 | 57 | −35.72753 | −0.049 | 0.0028 |
| VASP | r2scan+rvv10 | 500 | Cu2O2 | 10.638 | 86 | −35.61277 |  | 0.0047 |
| VASP | r2scan+rvv10 (spin) | 500 | Cu2O2 | 10.638 | 86 | −35.73979 |  | 0.0046 |
| VASP | r2scan+rvv10 (spin) | 500 | Cu2O2 | 10.638 | 86 | −35.78829 |  | 0.0045 |
| VASP | r2scan+rvv10 (spin) | 500 | Cu4O4 | 10.638 | 48 | −71.57899 |  | 0.0021 |
| VASP | r2scan+rvv10 (spin) | 500 | Cu4O4 | 10.638 | 48 | −71.57279 |  | 0.0023 |
| VASP | r2scan+rvv10 (spin) | 500 | Cu4O4 | 10.638 | 50 | −71.60525 |  | 0.1669 |
| VASP | r2scan+rvv10 (spin) | 500 | Cu2O2 | 10.638 | 95 | −35.73916 |  | 0.0037 |
| VASP | r2scan+rvv10 (spin) | 500 | Cu8O8 | 10.638 | 24 | −143.19534 |  | 0.0030 |
| VASP | r2scan+rvv10 (spin) | 500 | Cu4O4 | 10.638 | 44 | −71.63954 |  | 0.0031 |
| VASP | r2scan+rvv10 (spin) | 500 | Cu2O2 | 10.638 | 88 | −35.73871 |  | 0.0046 |
| VASP | r2scan+rvv10 (spin) | 600 | Cu4O4 | 10.655 | 21 | −71.61344 | 0.154 | 0.0060 |
| VASP | r2scan+rvv10 | 600 | Cu2O2 | 10.624 | 57 | −35.60777 | −0.078 | 0.0116 |
| VASP | r2scan+rvv10 (spin) | 600 | Cu4O4 | 10.655 | 58 | −71.61342 | −0.013 | 0.0072 |
| VASP | r2scan+rvv10 | 600 | Cu2O2 | 10.624 | 728 | −35.60752 | −0.036 | 0.0120 |
| VASP | r2scan+rvv10 (spin) | 500 | Cu6Se4 | 17.336 | 8 | −121.78538 |  | 0.0428 |
| VASP | r2scan+rvv10 (spin) | 600 | Cu6Se4 | 17.065 | 12 | −121.77537 | 0.051 | 0.0055 |
| VASP | r2scan+rvv10 | 500 | Cu6Se4 | 17.065 | 26 | −121.79115 |  | 0.0293 |
| VASP | r2scan+rvv10 (spin) | 500 | Cu6Se4 | 17.065 | 26 | −121.79847 |  | 0.0218 |
| VASP | r2scan+rvv10 (spin) | 600 | Cu6Se4 | 17.065 | 42 | −121.77270 | −0.048 | 0.0100 |
| VASP | r2scan+rvv10 (spin) | 500 | Si3O6 | 12.652 | 13 | −88.07432 |  | 0.0494 |
| VASP | r2scan+rvv10 | 600 | Si3O6 | 12.206 | 7 | −88.09408 | −0.076 | 0.0245 |
| VASP | r2scan+rvv10 | 600 | Si3O6 | 12.206 | 27 | −88.09413 | −0.072 | 0.0242 |
| VASP | r2scan+rvv10 (spin) | 500 | Sr2Se2O6 | 15.346 | 14 | −123.10687 |  | 0.1273 |
| VASP | r2scan+rvv10 | 600 | Sr2Se2O6 | 15.009 | 11 | −123.12702 | −0.009 | 0.0089 |
| VASP | r2scan+rvv10 | 600 | Sr2Se2O6 | 15.009 | 48 | −123.12686 | −0.021 | 0.0090 |
| VASP | r2scan+rvv10 (spin) | 500 | Sr6Si6O18 | 14.964 | 6 | −372.47990 |  | 0.1461 |
| VASP | r2scan+rvv10 | 600 | Sr6Si6O18 | 14.727 | 6 | −372.52200 | −0.017 | 0.0050 |
| VASP | r2scan+rvv10 | 600 | Sr6Si6O18 | 14.727 | 20 | −372.52221 | −0.023 | 0.0053 |
| VASP | r2scan+rvv10 (spin) | 500 | Mg4O8 | 9.434 | 8 | −85.56784 |  | 0.1088 |
| VASP | r2scan+rvv10 | 600 | Mg4O8 | 9.289 | 6 | −85.58660 | 0.085 | 0.0065 |
| VASP | r2scan+rvv10 | 600 | Mg4O8 | 9.289 | 22 | −85.58614 | 0.089 | 0.0067 |
| VASP | r2scan+rvv10 (spin) | 500 | Mg1O1 | 9.263 | 16 | −15.89598 |  | 0.0000 |
| VASP | r2scan+rvv10 | 600 | Mg1O1 | 9.173 | 16 | −15.89379 | 0.041 | 0.0000 |
| VASP | r2scan+rvv10 | 600 | Mg1O1 | 9.173 | 47 | −15.89402 | 0.042 | 0.0000 |
| VASP | r2scan+rvv10 (spin) | 500 | Mg12O12 | 9.341 | 7 | −189.66485 |  | 0.0317 |
| VASP | r2scan+rvv10 | 600 | Mg12O12 | 9.227 | 6 | −189.64492 | 0.024 | 0.0032 |
| VASP | r2scan+rvv10 | 600 | Mg12O12 | 9.227 | 14 | −189.64770 | 0.016 | 0.0028 |
| VASP | r2scan+rvv10 (spin) | 500 | Mg8O8 | 9.372 | 8 | −126.07959 |  | 0.0653 |
| VASP | r2scan+rvv10 | 600 | Mg8O8 | 9.251 | 8 | −126.07333 | 0.035 | 0.0068 |
| VASP | r2scan+rvv10 | 600 | Mg8O8 | 9.251 | 21 | −126.07379 | 0.041 | 0.0067 |
| VASP | r2scan+rvv10 (spin) | 500 | Cu4Se4 | 19.697 | 7 | −100.33970 |  | 0.0917 |
| VASP | r2scan+rvv10 | 600 | Cu4Se4 | 19.409 | 14 | −100.39428 | 0.002 | 0.0152 |
| VASP | r2scan+rvv10 (spin) | 500 | Cu4Se4 | 19.409 | 25 | −100.38199 |  | 0.0774 |
| VASP | r2scan+rvv10 | 500 | Cu4Se4 | 19.409 | 25 | −100.38199 |  | 0.0779 |
| VASP | r2scan+rvv10 | 600 | Cu4Se4 | 19.409 | 50 | −100.36424 | 0.090 | 0.0505 |
| VASP | r2scan+rvv10 (spin) | 500 | Sr2Mg2Si4O12 | 11.562 | 10 | −215.74876 |  | 0.1265 |
| VASP | r2scan+rvv10 | 600 | Sr2Mg2Si4O12 | 11.397 | 6 | −215.77438 | 0.021 | 0.0173 |
| VASP | r2scan+rvv10 | 600 | Sr2Mg2Si4O12 | 11.397 | 30 | −215.77583 | 0.021 | 0.0174 |
